# Phonons of Ge3F8 in DFT: Np5Ge4F28

Calculated with VASP (r²SCAN+rVV10) and phonopy.

## The displacements

| Run | Atom | Displacement (Å) | Energy above the undisplaced cell (meV) | Restoring force over displacement (eV/Å²) | Electronic steps |
| --- | --- | --- | --- | --- | --- |
| 1 | Ge 1 | 0.0000 −0.0200 0.0000 | 6.96 | 8.250 | 5 |
| 2 | Ge 1 | 0.0177 0.0092 −0.0000 | 7.52 | 12.020 | 5 |
| 3 | Ge 1 | 0.0004 0.0000 0.0200 | 6.67 | 7.561 | 5 |
| 4 | Ge 17 | 0.0000 −0.0200 0.0000 | 11.59 | 31.712 | 5 |
| 5 | Ge 17 | 0.0177 0.0092 −0.0000 | 11.38 | 31.496 | 5 |
| 6 | Ge 17 | 0.0004 0.0000 0.0200 | 13.08 | 39.210 | 5 |
| 7 | F 25 | 0.0000 −0.0200 0.0000 | 8.20 | 12.645 | 5 |
| 8 | F 25 | 0.0177 0.0092 −0.0000 | 7.09 | 11.038 | 5 |
| 9 | F 25 | 0.0004 0.0000 0.0200 | 6.23 | 6.375 | 5 |
| 10 | F 41 | 0.0000 −0.0200 0.0000 | 7.31 | 9.259 | 5 |
| 11 | F 41 | 0.0177 0.0092 −0.0000 | 7.06 | 8.274 | 5 |
| 12 | F 41 | 0.0004 0.0000 0.0200 | 6.61 | 5.809 | 5 |
| 13 | F 57 | 0.0000 −0.0200 0.0000 | 5.93 | 4.143 | 5 |
| 14 | F 57 | 0.0177 0.0092 −0.0000 | 6.38 | 7.225 | 5 |
| 15 | F 57 | 0.0004 0.0000 0.0200 | 9.01 | 16.828 | 5 |
| 16 | F 73 | 0.0000 −0.0200 0.0000 | 6.54 | 6.748 | 5 |
| 17 | F 73 | 0.0177 0.0092 −0.0000 | 6.71 | 7.745 | 5 |
| 18 | F 73 | 0.0004 0.0000 0.0200 | 6.24 | 5.335 | 5 |
| 19 | Ge 1 | 0.0000 0.0200 0.0000 | 6.70 | 7.943 | 5 |
| 20 | Ge 1 | −0.0177 −0.0092 0.0000 | 7.93 | 13.011 | 5 |
| 21 | Ge 1 | −0.0004 0.0000 −0.0200 | 6.65 | 7.476 | 5 |
| 22 | F 25 | 0.0000 0.0200 0.0000 | 7.08 | 11.933 | 5 |
| 23 | F 25 | −0.0177 −0.0092 0.0000 | 7.79 | 11.547 | 5 |
| 24 | F 25 | −0.0004 0.0000 −0.0200 | 6.60 | 6.241 | 5 |
| 25 | F 41 | 0.0000 0.0200 0.0000 | 6.69 | 9.047 | 5 |
| 26 | F 41 | −0.0177 −0.0092 0.0000 | 6.60 | 8.202 | 5 |
| 27 | F 41 | −0.0004 0.0000 −0.0200 | 6.09 | 5.794 | 5 |
| 28 | F 57 | 0.0000 0.0200 0.0000 | 6.04 | 4.147 | 5 |
| 29 | F 57 | −0.0177 −0.0092 0.0000 | 6.89 | 7.417 | 5 |
| 30 | F 57 | −0.0004 0.0000 −0.0200 | 7.76 | 15.224 | 5 |
| 31 | F 73 | 0.0000 0.0200 0.0000 | 6.58 | 7.007 | 5 |
| 32 | F 73 | −0.0177 −0.0092 0.0000 | 6.83 | 8.199 | 5 |
| 33 | F 73 | −0.0004 0.0000 −0.0200 | 6.24 | 5.159 | 5 |
| 34 | Ge 17 | 0.0000 0.0200 0.0000 | 11.59 | 31.712 | 5 |
| 35 | Ge 17 | −0.0177 −0.0092 0.0000 | 11.38 | 31.496 | 5 |
| 36 | Ge 17 | −0.0004 0.0000 −0.0200 | 13.08 | 39.210 | 5 |

## The run that the report quotes

```
       N       E                     dE             d eps       ncg     rms          rms(c)
DAV:   1    -0.714867765222E+03   -0.71487E+03   -0.10178E-05   608   0.140E-02    0.997E-03
DAV:   2    -0.714867765137E+03    0.85871E-07   -0.46274E-06   544   0.122E-02    0.109E-02
DAV:   3    -0.714867765265E+03   -0.12806E-06   -0.21154E-06   544   0.675E-03    0.172E-02
DAV:   4    -0.714867766329E+03   -0.10647E-05   -0.15357E-06   544   0.131E-02    0.140E-02
DAV:   5    -0.714867766226E+03    0.10309E-06   -0.83846E-07   544   0.496E-03
   1 F= -.71486777E+03 E0= -.71486777E+03  d E =-.588359E-32
```

```
  FREE ENERGIE OF THE ION-ELECTRON SYSTEM (eV)
  ---------------------------------------------------
  free  energy   TOTEN  =      -714.86776623 eV

  energy  without entropy=     -714.86776623  energy(sigma->0) =     -714.86776623
 POSITION                                       TOTAL-FORCE (eV/Angst)
 -----------------------------------------------------------------------------------
      3.30701     -6.00080      6.49672         0.013518      0.063411      0.046795
      8.14014      4.04924      6.49477         0.003971      0.020006      0.009083
      3.30701     -0.97578      6.49672         0.003849      0.021890      0.009424
      8.14014     -0.97578      6.49477         0.003211      0.021280      0.010145
      0.78631     -6.56175      0.67285        -0.013305     -0.009559     -0.007442
      5.61944     -6.56175      0.67091        -0.001847     -0.016299      0.000915
      0.78631     -1.53673      0.67285        -0.001945     -0.017142      0.001332
      5.61944     -1.53673      0.67091        -0.002531     -0.016535      0.001514
      1.73439     -9.07426      5.15101         0.012334      0.026139      0.040593
      6.56752      0.97578      5.14907         0.003840     -0.013445      0.004227
      1.73439     -4.04924      5.15101         0.004470     -0.012804      0.003509
      6.56752     -4.04924      5.14907         0.004565     -0.014708      0.003189
      4.25510      1.53673     10.97487        -0.012922      0.027060     -0.017869
      9.08823      1.53673     10.97293        -0.002089      0.020035     -0.008875
      4.25510     -3.48829     10.97487        -0.001511      0.019415     -0.009040
      9.08823     -3.48829     10.97293        -0.001391      0.020271     -0.009459
      1.07598     -6.60021      5.39418         0.044946     -0.027947      0.046389
      5.90911     -6.60021      5.39224        -0.016565      0.011848     -0.008558
      1.07598     -1.57519      5.39418        -0.015801      0.007967     -0.009527
      5.90911     -1.57519      5.39224        -0.016997      0.011391     -0.010456
      3.59668     -5.96234     11.21805        -0.016990     -0.013732     -0.022868
      8.42981      4.08770     11.21610        -0.016866     -0.012664     -0.017864
      3.59668     -0.93732     11.21805        -0.016829     -0.011340     -0.018375
      8.42981     -0.93732     11.21610        -0.018031     -0.012382     -0.018165
      3.96542      1.57519      6.25354         0.080396     -0.051758      0.075687
      8.79855      1.57519      6.25160         0.018291     -0.012972      0.020447
      3.96542     -3.44983      6.25354         0.019488     -0.016355      0.021374
      8.79855     -3.44983      6.25160         0.018672     -0.012518      0.022371
      1.44472     -9.11272      0.42968         0.015777      0.010809      0.005813
      6.27785      0.93732      0.42774         0.014688      0.012128      0.010526
      1.44472     -4.08770      0.42968         0.015915      0.013151      0.010312
      6.27785     -4.08770      0.42774         0.015848      0.011834      0.010817
      3.23506     -7.23329      4.20508        -0.072973     -0.042697      0.190298
      8.06819      2.81675      4.20313         0.011951     -0.002635     -0.018533
      3.23506     -2.20827      4.20508         0.013600     -0.002892     -0.018085
      8.06819     -2.20827      4.20313         0.010333     -0.002102     -0.018312
      0.92263     -5.32926     10.03088         0.014658     -0.000691     -0.028678
      5.75576     -5.32926     10.02894         0.012412     -0.000770     -0.030866
      0.92263     -0.30424     10.03088         0.015044      0.001307     -0.027629
      5.75576     -0.30424     10.02894         0.011899      0.001082     -0.026177
      1.80634     -7.84177      7.44265        -0.116637     -0.044981      0.266814
      6.63947      2.20827      7.44071        -0.016467      0.002526      0.026562
      1.80634     -2.81675      7.44265        -0.013221      0.001732      0.026800
      6.63947     -2.81675      7.44071        -0.014861      0.001998      0.026331
      4.11877      0.30424      1.61685        -0.011085     -0.001196      0.016345
      8.95190      0.30424      1.61490        -0.013820      0.000549      0.018833
      4.11877     -4.72078      1.61685        -0.010697      0.000765      0.017388
      8.95190     -4.72078      1.61490        -0.013294     -0.001283      0.014093
      4.21708     -7.13690      8.70991        -0.002583     -0.005336     -0.010145
      9.05021      2.91315      8.70797         0.005838      0.002006     -0.005404
      4.21708     -2.11188      8.70991         0.005366      0.001526     -0.004777
      9.05021     -2.11188      8.70797         0.009937     -0.001744     -0.006036
      1.69638     -5.42566      2.88605        -0.006672      0.010815     -0.002417
      6.52951     -5.42566      2.88410         0.002925      0.000927     -0.002840
      1.69638     -0.40063      2.88605         0.005452     -0.005638     -0.007290
      6.52951     -0.40063      2.88410         0.006824     -0.001065     -0.005790
      0.82432     -7.93817      2.93782        -0.009548     -0.003144     -0.003699
      5.65745      2.11188      2.93588         0.002842      0.000324      0.000317
      0.82432     -2.91315      2.93782        -0.001706      0.003586      0.001560
      5.65745     -2.91315      2.93588        -0.001255      0.004048      0.000952
      3.34502      0.40063      8.76168        -0.011546      0.006937      0.001579
      8.17815      0.40063      8.75974         0.002061     -0.005042     -0.001784
      3.34502     -4.62439      8.76168         0.000640     -0.009610     -0.003242
      8.17815     -4.62439      8.75974        -0.001823     -0.003045      0.001166
      4.78151     -5.48307      7.78207         0.040762      0.033898      0.014950
      9.61464      4.56698      7.78013         0.001310     -0.000134     -0.006278
      4.78151     -0.45805      7.78207         0.021446     -0.006394     -0.005622
      9.61464     -0.45805      7.78013        -0.007131      0.020706     -0.008071
      2.26081     -7.07949      1.95821         0.030261     -0.013369      0.062025
      7.09394      2.97056      1.95627         0.007773     -0.004683      0.007436
      2.26081     -2.05446      1.95821         0.008258      0.000421      0.008410
      7.09394     -2.05446      1.95627         0.012588     -0.002852      0.006089
      0.25989     -9.59200      3.86566         0.018837      0.016574      0.019943
      5.09302      0.45805      3.86371        -0.029063      0.003701     -0.003404
      0.25989     -4.56698      3.86566        -0.000550     -0.023428     -0.000906
      5.09302     -4.56698      3.86371        -0.020615     -0.017196     -0.001737
      2.78060     -7.99558      9.68952         0.008780     -0.006405      0.062959
      7.61373      2.05446      9.68758        -0.008741      0.004211      0.006396
      2.78060     -2.97056      9.68952        -0.013074      0.007474      0.008702
      7.61373     -2.97056      9.68758        -0.013602      0.002365      0.007749
      2.52106     -7.53753      5.84386        -0.006758      0.052486     -0.784201
      7.35383      2.51251      5.82192         0.001626     -0.001968     -0.015877
      2.52070     -2.51251      5.82386        -0.009604     -0.000554     -0.019252
      7.35383     -2.51251      5.82192         0.001704     -0.001976     -0.015877
      0.00000      0.00000      0.00000        -0.001039     -0.001133      0.018356
      4.83313      0.00000     -0.00194         0.003048     -0.006729      0.018292
      0.00000     -5.02502      0.00000         0.002995     -0.006660      0.018275
      4.83313     -5.02502     -0.00194        -0.000966     -0.001088      0.018348
 -----------------------------------------------------------------------------------
    total drift:                                0.001813     -0.005011     -0.019654
```

## Frequencies at the wave vectors that the supercell holds, in THz

(0.500, 0.000, 0.000): 1.53 1.53 1.90 1.90 1.99 1.99 2.31 2.31 2.81 2.81 3.08 3.08 3.37 3.37 3.76 3.76 4.34 4.34 4.66 4.66 4.90 4.90 5.44 5.44 5.73 5.73 6.21 6.21 6.49 6.49 6.88 6.88 7.79 7.79 8.43 8.43 8.66 8.66 9.35 9.35 9.70 9.70 10.27 10.27 10.34 10.34 10.43 10.43 10.68 10.68 11.03 11.03 12.55 12.55 13.99 13.99 14.63 14.63 16.30 16.30 18.21 18.21 18.99 18.99 20.11 20.11

(0.250, 0.500, 0.000): 1.64 1.64 1.87 1.87 2.19 2.19 2.62 2.62 2.96 2.96 3.08 3.08 3.22 3.22 3.97 3.97 4.18 4.18 4.78 4.78 5.06 5.06 5.80 5.80 5.98 5.98 6.35 6.35 6.58 6.58 6.93 6.93 7.74 7.74 8.34 8.34 8.93 8.93 9.18 9.18 9.60 9.60 9.94 9.94 10.09 10.09 10.31 10.31 11.39 11.39 12.04 12.04 12.50 12.50 13.88 13.88 15.08 15.08 16.13 16.13 18.24 18.24 18.68 18.68 19.57 19.57
